# Searches of neighbouring compositions: Nb5Ag3Cl28

DFT here is VASP in r²SCAN+rVV10. “The potential” is a learned interatomic potential.

NbAgCl6, as DFT relaxed it:
P21/c; a 6.233, b 6.692, c 18.762, α 90.0, β 90.5, γ 90.0
Nb 4e 0.740 0.216 0.388
Ag 4e 0.795 0.803 0.254
Cl 4e 0.075 0.011 0.154
Cl 4e 0.102 0.751 0.003
Cl 4e 0.610 0.180 0.262
Cl 4e 0.057 0.036 0.342
Cl 4e 0.439 0.398 0.412
Cl 4e 0.592 0.909 0.413
Nb has 6 Cl at 2.28–2.50 Å; Ag has 6 Cl at 2.67–2.92 Å.

The relaxation of NbAgCl6 on the coarser k-mesh, printed by the script:
step   energy/eV  volume/Å³  force/(eV/Å)  pressure/GPa  cycles
   1  -359.17144    773.707        0.2883         1.134      10
   2  -359.17598    789.283        0.2814         0.728      16
   3  -359.23416    782.494        0.0187         0.113      14

VASP's OSZICAR for NbAgCl6, on the final 4×4×2 k-mesh:
       N       E                     dE             d eps       ncg     rms          rms(c)
DAV:   1    -0.359458517439E+03   -0.35946E+03   -0.94373E+00  8514   0.123E+01    0.327E+01
DAV:   2    -0.359380287221E+03    0.78230E-01   -0.61243E-01  9744   0.401E+00    0.176E+01
DAV:   3    -0.359421533948E+03   -0.41247E-01   -0.19901E-01 10250   0.268E+00    0.631E+00
DAV:   4    -0.359354259462E+03    0.67274E-01   -0.78742E-02 10360   0.176E+00    0.347E+00
DAV:   5    -0.359357587677E+03   -0.33282E-02   -0.14411E-02  8200   0.450E-01    0.120E+00
DAV:   6    -0.359358535362E+03   -0.94768E-03   -0.44725E-03 10752   0.242E-01    0.648E-01
DAV:   7    -0.359358122895E+03    0.41247E-03   -0.67964E-04  9836   0.135E-01    0.464E-01
DAV:   8    -0.359358104499E+03    0.18396E-04   -0.45527E-04  8488   0.541E-02    0.131E-01
DAV:   9    -0.359358104178E+03    0.32054E-06   -0.51790E-05  6066   0.282E-02
   1 F= -.35935810E+03 E0= -.35935810E+03  d E =-.260929E-30

Nb2AgCl11, as DFT relaxed it:
P1; a 6.199, b 6.722, c 17.460, α 82.7, β 80.1, γ 89.0
Nb 0.642 0.191 0.648
Nb 0.326 0.788 0.346
Nb 0.035 0.708 0.893
Nb 0.936 0.338 0.092
Ag 0.184 0.317 0.492
Ag 0.777 0.821 0.500
Cl 0.582 0.204 0.510
Cl 0.379 0.713 0.485
Cl 0.981 0.016 0.599
Cl 0.101 0.065 0.390
Cl 0.858 0.494 0.601
Cl 0.989 0.586 0.394
Cl 0.742 0.186 0.768
Cl 0.232 0.855 0.224
Cl 0.330 0.374 0.675
Cl 0.504 0.494 0.321
Cl 0.474 0.881 0.676
Cl 0.632 0.987 0.321
Cl 0.211 0.007 0.865
Cl 0.757 0.040 0.119
Cl 0.705 0.846 0.945
Cl 0.039 0.370 0.209
Cl 0.120 0.675 0.033
Cl 0.266 0.198 0.041
Cl 0.352 0.524 0.864
Cl 0.620 0.524 0.118
Cl 0.926 0.674 0.778
Cl 0.854 0.369 0.952
Nb has 6 Cl at 2.26–2.57 Å; Ag has 6 Cl at 2.62–2.93 Å.

The relaxation of Nb2AgCl11 on the coarser k-mesh, printed by the script:
step   energy/eV  volume/Å³  force/(eV/Å)  pressure/GPa  cycles
   1  -307.47715    697.386        0.2889         1.216      11
   2   -307.4877    711.426        0.2826         0.876      14
   3  -307.53163    709.142        0.0345         0.124      13
   4  -307.52864    710.768        0.0373         0.023      14

VASP's OSZICAR for Nb2AgCl11, on the final 4×4×2 k-mesh:
       N       E                     dE             d eps       ncg     rms          rms(c)
DAV:   1    -0.307858306064E+03   -0.30786E+03   -0.88701E+00  8408   0.145E+01    0.338E+01
DAV:   2    -0.307665999982E+03    0.19231E+00   -0.79588E-01  9144   0.551E+00    0.185E+01
DAV:   3    -0.307768047746E+03   -0.10205E+00   -0.30574E-01  8824   0.400E+00    0.612E+00
DAV:   4    -0.307613026913E+03    0.15502E+00   -0.13638E-01  8976   0.256E+00    0.342E+00
DAV:   5    -0.307620698134E+03   -0.76712E-02   -0.38962E-02  8320   0.753E-01    0.218E+00
DAV:   6    -0.307621255128E+03   -0.55699E-03   -0.54806E-03  9704   0.281E-01    0.120E+00
DAV:   7    -0.307621582801E+03   -0.32767E-03   -0.91783E-04  9200   0.147E-01    0.159E+00
DAV:   8    -0.307621379315E+03    0.20349E-03   -0.46256E-04  8896   0.788E-02    0.263E-01
DAV:   9    -0.307621370417E+03    0.88982E-05   -0.10319E-04  8256   0.314E-02    0.166E-01
DAV:  10    -0.307621355952E+03    0.14465E-04   -0.10546E-05  4264   0.292E-02    0.600E-02
DAV:  11    -0.307621352975E+03    0.29770E-05   -0.95966E-05  8408   0.295E-02    0.179E-02
DAV:  12    -0.307621352842E+03    0.13254E-06   -0.94735E-06  4104   0.175E-02
   1 F= -.30762135E+03 E0= -.30762135E+03  d E =-.579769E-75

Nb3AgCl16, as DFT relaxed it:
P1; a 6.580, b 9.039, c 9.405, α 99.5, β 95.8, γ 106.6
Nb 0.256 0.688 0.731
Nb 0.791 0.059 0.394
Nb 0.719 0.326 0.106
Ag 0.794 0.804 0.988
Cl 0.532 0.142 0.498
Cl 0.976 0.237 0.000
Cl 0.126 0.743 0.516
Cl 0.476 0.385 0.249
Cl 0.945 0.334 0.353
Cl 0.036 0.995 0.244
Cl 0.918 0.585 0.133
Cl 0.400 0.648 0.972
Cl 0.580 0.900 0.759
Cl 0.498 0.279 0.893
Cl 0.941 0.499 0.745
Cl 0.610 0.799 0.368
Cl 0.023 0.114 0.603
Cl 0.125 0.887 0.870
Cl 0.411 0.510 0.620
Cl 0.567 0.048 0.145
Nb has 6 Cl at 2.25–2.61 Å; Ag has 5 Cl at 2.53–2.84 Å.

The relaxation of Nb3AgCl16 on the coarser k-mesh, printed by the script:
step   energy/eV  volume/Å³  force/(eV/Å)  pressure/GPa  cycles
   1  -434.98224   1026.252         0.312         1.192      11
   2  -434.99183   1046.914        0.3047         0.888      15
   3  -435.06377   1040.541        0.0415         0.118      14
   4  -435.06537   1043.918        0.0344         0.025      16

VASP's OSZICAR for Nb3AgCl16, on the final 4×2×2 k-mesh:
       N       E                     dE             d eps       ncg     rms          rms(c)
DAV:   1    -0.435510099052E+03   -0.43551E+03   -0.12678E+01  7000   0.185E+01    0.409E+01
DAV:   2    -0.435232374378E+03    0.27772E+00   -0.14663E+00  7688   0.784E+00    0.223E+01
DAV:   3    -0.435340876227E+03   -0.10850E+00   -0.61073E-01  8240   0.468E+00    0.771E+00
DAV:   4    -0.435153826412E+03    0.18705E+00   -0.22977E-01  7760   0.259E+00    0.401E+00
DAV:   5    -0.435160965398E+03   -0.71390E-02   -0.52351E-02  7344   0.106E+00    0.252E+00
DAV:   6    -0.435161915847E+03   -0.95045E-03   -0.93486E-03  7904   0.314E-01    0.135E+00
DAV:   7    -0.435162528682E+03   -0.61283E-03   -0.19280E-03  7368   0.160E-01    0.149E+00
DAV:   8    -0.435162120097E+03    0.40859E-03   -0.51141E-04  7136   0.896E-02    0.379E-01
DAV:   9    -0.435162066319E+03    0.53777E-04   -0.43435E-04  7272   0.556E-02    0.825E-02
DAV:  10    -0.435162059029E+03    0.72905E-05   -0.83254E-05  5912   0.481E-02
   1 F= -.43516206E+03 E0= -.43516206E+03  d E =-.989291E-19

Nb4AgCl21, as DFT relaxed it:
P1; a 6.208, b 6.563, c 17.109, α 94.3, β 96.0, γ 92.5
Nb 0.107 0.977 0.852
Nb 0.525 0.292 0.601
Nb 0.459 0.548 0.397
Nb 0.883 0.002 0.133
Ag 0.983 0.496 0.988
Cl 0.424 0.171 0.894
Cl 0.204 0.876 0.732
Cl 0.400 0.402 0.716
Cl 0.202 0.117 0.551
Cl 0.588 0.432 0.284
Cl 0.292 0.829 0.360
Cl 0.784 0.927 0.251
Cl 0.577 0.171 0.094
Cl 0.998 0.113 0.994
Cl 0.779 0.783 0.839
Cl 0.929 0.265 0.817
Cl 0.691 0.007 0.634
Cl 0.357 0.602 0.537
Cl 0.840 0.500 0.626
Cl 0.631 0.241 0.461
Cl 0.780 0.728 0.447
Cl 0.144 0.340 0.376
Cl 0.077 0.304 0.175
Cl 0.197 0.817 0.138
Cl 0.712 0.705 0.055
Cl 0.260 0.707 0.923
Nb has 5 or 6 Cl at 2.25–2.69 Å; Ag has 3 Cl at 2.53–2.55 Å.

The relaxation of Nb4AgCl21 on the coarser k-mesh, printed by the script:
step   energy/eV  volume/Å³  force/(eV/Å)  pressure/GPa  cycles
   1  -281.25196    674.761        0.3012         1.218      10
   2  -281.26436    688.344        0.3184         0.956      14
   3  -281.29972    690.112        0.0412           0.1      14
   4  -281.30039    690.253        0.0091         0.078      15

VASP's OSZICAR for Nb4AgCl21, on the final 4×4×2 k-mesh:
       N       E                     dE             d eps       ncg     rms          rms(c)
DAV:   1    -0.281521613020E+03   -0.28152E+03   -0.78573E+00  7612   0.140E+01    0.348E+01
DAV:   2    -0.281397832569E+03    0.12378E+00   -0.57276E-01  8416   0.502E+00    0.181E+01
DAV:   3    -0.281422724858E+03   -0.24892E-01   -0.26816E-01  8580   0.338E+00    0.648E+00
DAV:   4    -0.281370060496E+03    0.52664E-01   -0.82007E-02  8344   0.199E+00    0.288E+00
DAV:   5    -0.281371317517E+03   -0.12570E-02   -0.15122E-02  7564   0.664E-01    0.139E+00
DAV:   6    -0.281372033437E+03   -0.71592E-03   -0.43933E-03  8320   0.298E-01    0.609E-01
DAV:   7    -0.281372033460E+03   -0.23359E-07   -0.49440E-04  8264   0.133E-01    0.678E-01
DAV:   8    -0.281371921544E+03    0.11192E-03   -0.23160E-04  7000   0.566E-02    0.755E-02
DAV:   9    -0.281371906888E+03    0.14656E-04   -0.13061E-04  7540   0.344E-02    0.602E-02
DAV:  10    -0.281371902439E+03    0.44491E-05   -0.92360E-06  3520   0.310E-02
   1 F= -.28137190E+03 E0= -.28137190E+03  d E =-.337374E-79

NbCl5, as DFT relaxed it:
P-1; a 6.119, b 6.692, c 9.107, α 108.8, β 90.8, γ 116.0
Nb 2i 0.392 0.277 0.277
Cl 2i 0.744 0.684 0.455
Cl 2i 0.622 0.120 0.353
Cl 2i 0.575 0.314 0.065
Cl 2i 0.192 0.493 0.253
Cl 2i 0.049 0.919 0.168
Nb has 6 Cl at 2.27–2.56 Å.

The relaxation of NbCl5 on the coarser k-mesh, printed by the script:
step   energy/eV  volume/Å³  force/(eV/Å)  pressure/GPa  cycles
   1   -127.8664    350.042        0.0472        -0.658       9
   2   -127.9012    343.087        0.0524        -0.554      12
   3  -127.97768    324.682        0.0407        -0.256      12
   4  -127.99893    310.945        0.0208         0.139      12
   5  -127.99912    311.791        0.0125         0.095      14

VASP's OSZICAR for NbCl5, on the final 4×4×3 k-mesh:
       N       E                     dE             d eps       ncg     rms          rms(c)
DAV:   1    -0.128047817464E+03   -0.12805E+03   -0.33238E+00  3646   0.964E+00    0.254E+01
DAV:   2    -0.128009901507E+03    0.37916E-01   -0.17600E-01  4472   0.306E+00    0.118E+01
DAV:   3    -0.128009353972E+03    0.54754E-03   -0.70759E-02  5064   0.206E+00    0.315E+00
DAV:   4    -0.128000308641E+03    0.90453E-02   -0.17984E-02  4656   0.113E+00    0.157E+00
DAV:   5    -0.128000651561E+03   -0.34292E-03   -0.27488E-03  4032   0.301E-01    0.532E-01
DAV:   6    -0.128000878866E+03   -0.22730E-03   -0.12856E-03  4160   0.163E-01    0.121E-01
DAV:   7    -0.128000791350E+03    0.87516E-04   -0.91369E-05  4648   0.734E-02    0.135E-01
DAV:   8    -0.128000788501E+03    0.28493E-05   -0.16161E-04  4056   0.458E-02    0.127E-02
DAV:   9    -0.128000788293E+03    0.20724E-06   -0.99159E-06  3016   0.195E-02
   1 F= -.12800079E+03 E0= -.12800079E+03  d E =-.140423E-15

AgCl, as DFT relaxed it:
Fm-3m; a 5.501, b 5.501, c 5.501, α 90.0, β 90.0, γ 90.0
Ag 4a 0.000 0.000 0.000
Cl 4b 0.500 0.000 0.000
Ag has 6 Cl at 2.75 Å.

The relaxation of AgCl on the coarser k-mesh, printed by the script:
step  energy/eV  volume/Å³  force/(eV/Å)  pressure/GPa  cycles
   1  -25.82283     42.888             0        -1.427       8
   2  -25.82828     42.036             0        -0.418      12
   3   -25.8289     41.613             0         0.152      11

VASP's OSZICAR for AgCl, on the final 7×7×7 k-mesh:
       N       E                     dE             d eps       ncg     rms          rms(c)
DAV:   1    -0.258388769319E+02   -0.25839E+02   -0.69300E-01  1616   0.733E+00    0.960E-01
DAV:   2    -0.258319063663E+02    0.69706E-02   -0.34863E-02  1920   0.233E+00    0.648E-01
DAV:   3    -0.258307512688E+02    0.11551E-02   -0.31037E-03  1952   0.574E-01    0.261E-01
DAV:   4    -0.258305817117E+02    0.16956E-03   -0.91029E-04  1888   0.461E-01    0.364E-02
DAV:   5    -0.258305671997E+02    0.14512E-04   -0.91337E-05  1968   0.148E-01    0.170E-02
DAV:   6    -0.258305713886E+02   -0.41889E-05   -0.65611E-06  1952   0.157E-02    0.820E-03
DAV:   7    -0.258305731104E+02   -0.17218E-05   -0.80795E-07  1744   0.570E-03    0.143E-03
DAV:   8    -0.258305731212E+02   -0.10714E-07   -0.10670E-07  1184   0.411E-03
   1 F= -.25830573E+02 E0= -.25830573E+02  d E =-.128930E-15

The lowest states of the two searches for Nb3Ag2Cl17, in the potential:
group  atoms  Å³/atom  meV/atom
P1        22    26.91       0.0
P1        22    27.14       0.3
P1        44    27.18       0.4
P1        44    27.09       0.4
P1        44    27.05       0.4
P1        22    26.44       0.4
P1        22    26.44       0.4
P1        22    26.98       0.6
P1        22    26.97       0.6
P1        22    27.42       0.7
P1        22    27.42       0.7
P1        44    26.95       1.0

The lowest of them:
P1; a 6.278, b 9.223, c 11.445, α 110.3, β 105.9, γ 91.7
Nb 0.682 0.078 0.612
Nb 0.327 0.760 0.896
Nb 0.995 0.447 0.236
Ag 0.142 0.293 0.530
Ag 0.533 0.226 0.311
Cl 0.900 0.472 0.441
Cl 0.567 0.330 0.603
Cl 0.325 0.964 0.480
Cl 0.078 0.391 0.047
Cl 0.372 0.721 0.701
Cl 0.182 0.992 0.921
Cl 0.351 0.559 0.371
Cl 0.632 0.304 0.127
Cl 0.629 0.899 0.069
Cl 0.467 0.536 0.914
Cl 0.812 0.847 0.597
Cl 0.869 0.677 0.249
Cl 0.771 0.051 0.407
Cl 0.108 0.193 0.247
Cl 0.043 0.223 0.719
Cl 0.606 0.129 0.803
Cl 0.986 0.651 0.883
Nb has 5 or 6 Cl at 2.24–2.50 Å; Ag has 4 or 5 Cl at 2.54–2.99 Å.

The lowest states of the two searches for Nb2AgCl11, in the potential:
group  atoms  Å³/atom  meV/atom
P1        28    24.91       0.0
P1        28    24.91       0.0
P-1       28    25.10       0.5
P-1       28    25.12       0.5
P1        28    25.40       1.2
P-1       28    25.23       1.8
P-1       28    25.24       1.8
P-1       28    25.42       3.0
P-1       28    25.41       3.0
P-1       28    25.28       3.6
P-1       28    25.62       4.5
P1        28    25.41       5.0

The lowest of them:
P1; a 6.141, b 6.672, c 17.416, α 82.7, β 80.1, γ 89.0
Nb 0.641 0.190 0.650
Nb 0.327 0.788 0.344
Nb 0.034 0.707 0.893
Nb 0.937 0.336 0.092
Ag 0.182 0.319 0.494
Ag 0.779 0.823 0.498
Cl 0.585 0.206 0.511
Cl 0.375 0.716 0.483
Cl 0.981 0.016 0.600
Cl 0.105 0.069 0.387
Cl 0.854 0.496 0.603
Cl 0.988 0.588 0.392
Cl 0.745 0.186 0.769
Cl 0.231 0.854 0.224
Cl 0.328 0.373 0.676
Cl 0.505 0.494 0.321
Cl 0.470 0.882 0.676
Cl 0.635 0.986 0.319
Cl 0.213 0.006 0.865
Cl 0.757 0.038 0.119
Cl 0.705 0.845 0.946
Cl 0.042 0.369 0.208
Cl 0.122 0.674 0.033
Cl 0.266 0.197 0.040
Cl 0.351 0.521 0.865
Cl 0.621 0.524 0.118
Cl 0.924 0.673 0.779
Cl 0.852 0.368 0.952
Nb has 6 Cl at 2.25–2.56 Å; Ag has 6 Cl at 2.63–2.91 Å.

The lowest states of the two searches for NbAgCl6, in the potential:
group  atoms  Å³/atom  meV/atom
P21/c     32    24.18       0.0
P21       16    24.40       1.9
P21       16    24.39       1.9
R-3       16    24.77       2.0
R-3       16    24.76       2.0
P1        32    24.55       2.6
P-1       16    24.46       2.9
P-1       16    24.43       2.9
P1        32    24.42       3.0
P-1       32    24.39       3.0
P-1       16    24.35       3.1
P-1       16    24.74       3.1

The lowest of them:
P21/c; a 6.189, b 6.656, c 18.783, α 90.0, β 90.7, γ 90.0
Nb 4e 0.737 0.216 0.388
Ag 4e 0.797 0.799 0.251
Cl 4e 0.072 0.010 0.153
Cl 4e 0.099 0.748 0.004
Cl 4e 0.612 0.187 0.263
Cl 4e 0.050 0.030 0.343
Cl 4e 0.440 0.403 0.413
Cl 4e 0.580 0.913 0.412
Nb has 6 Cl at 2.26–2.48 Å; Ag has 6 Cl at 2.65–2.89 Å.

The lowest states of the two searches for Nb4Ag3Cl23, in the potential:
group  atoms  Å³/atom  meV/atom
P1        60    25.84       0.0
P1        60    25.78       0.1
P1        60    25.93       0.6
P1        60    25.80       1.8
P1        60    25.91       2.1
P1        60    26.13       2.1
P1        60    26.44       5.2
P1        60    26.21       5.9
P1        60    26.09       6.5
P1        60    26.31       6.6
P1        60    26.29       7.1
P1        60    26.31       7.2

The lowest of them:
P1; a 12.275, b 12.455, c 12.560, α 108.7, β 107.3, γ 108.2
Nb 0.908 0.912 0.971
Nb 0.589 0.578 0.982
Nb 0.511 0.072 0.572
Nb 0.961 0.595 0.530
Nb 0.092 0.490 0.064
Nb 0.416 0.499 0.392
Nb 0.488 0.071 0.068
Nb 0.035 0.090 0.550
Ag 0.434 0.792 0.201
Ag 0.134 0.387 0.487
Ag 0.939 0.742 0.246
Ag 0.520 0.847 0.731
Ag 0.757 0.169 0.416
Ag 0.155 0.730 0.891
Cl 0.843 0.062 0.043
Cl 0.601 0.688 0.182
Cl 0.669 0.048 0.720
Cl 0.904 0.367 0.397
Cl 0.109 0.697 0.162
Cl 0.358 0.595 0.556
Cl 0.326 0.920 0.101
Cl 0.098 0.938 0.444
Cl 0.946 0.731 0.902
Cl 0.633 0.505 0.817
Cl 0.371 0.079 0.412
Cl 0.047 0.802 0.673
Cl 0.139 0.325 0.000
Cl 0.454 0.424 0.224
Cl 0.331 0.129 0.004
Cl 0.979 0.245 0.645
Cl 0.833 0.514 0.614
Cl 0.678 0.257 0.615
Cl 0.423 0.398 0.931
Cl 0.000 0.004 0.874
Cl 0.592 0.973 0.417
Cl 0.477 0.667 0.895
Cl 0.134 0.580 0.682
Cl 0.082 0.999 0.158
Cl 0.747 0.525 0.092
Cl 0.090 0.638 0.433
Cl 0.373 0.865 0.511
Cl 0.705 0.782 0.793
Cl 0.168 0.116 0.737
Cl 0.565 0.214 0.276
Cl 0.513 0.417 0.501
Cl 0.929 0.435 0.884
Cl 0.394 0.904 0.855
Cl 0.581 0.699 0.478
Cl 0.862 0.928 0.525
Cl 0.974 0.407 0.150
Cl 0.211 0.331 0.297
Cl 0.922 0.076 0.352
Cl 0.611 0.972 0.130
Cl 0.246 0.592 0.995
Cl 0.795 0.593 0.386
Cl 0.458 0.167 0.720
Cl 0.633 0.200 0.031
Cl 0.222 0.252 0.566
Cl 0.793 0.796 0.075
Cl 0.296 0.595 0.271
Nb has 6 Cl at 2.24–2.64 Å; Ag has 4 to 7 Cl at 2.49–3.15 Å.

The lowest states of the two searches for Nb3AgCl16, in the potential:
group  atoms  Å³/atom  meV/atom
P1        40    25.66       0.0
P1        20    25.53       0.3
P1        40    25.29       1.0
P1        20    25.82       1.1
P1        20    25.86       1.2
P1        20    25.56       2.3
P1        20    25.47       3.3
P1        40    26.07       4.2
P1        20    25.64       4.6
P1        20    25.61       4.9
P1        40    25.60       4.9
P1        40    26.01       7.2

The lowest of them:
P1; a 6.524, b 11.706, c 14.048, α 83.9, β 83.4, γ 75.0
Nb 0.546 0.708 0.020
Nb 0.562 0.226 0.168
Nb 0.506 0.217 0.891
Nb 0.047 0.208 0.520
Nb 0.063 0.727 0.668
Nb 0.007 0.717 0.391
Ag 0.898 0.895 0.092
Ag 0.399 0.396 0.592
Cl 0.209 0.321 0.175
Cl 0.361 0.617 0.385
Cl 0.492 0.628 0.886
Cl 0.161 0.317 0.932
Cl 0.603 0.344 0.011
Cl 0.416 0.622 0.626
Cl 0.568 0.360 0.777
Cl 0.591 0.808 0.160
Cl 0.748 0.828 0.927
Cl 0.415 0.087 0.808
Cl 0.315 0.623 0.122
Cl 0.023 0.584 0.785
Cl 0.660 0.359 0.245
Cl 0.247 0.879 0.990
Cl 0.844 0.563 0.054
Cl 0.470 0.097 0.049
Cl 0.710 0.821 0.675
Cl 0.860 0.117 0.885
Cl 0.748 0.379 0.490
Cl 0.662 0.817 0.432
Cl 0.104 0.844 0.510
Cl 0.915 0.122 0.126
Cl 0.068 0.860 0.277
Cl 0.344 0.063 0.554
Cl 0.249 0.327 0.427
Cl 0.916 0.587 0.308
Cl 0.815 0.124 0.622
Cl 0.522 0.084 0.285
Cl 0.161 0.860 0.744
Cl 0.092 0.309 0.660
Cl 0.992 0.128 0.387
Cl 0.971 0.597 0.549
Nb has 6 Cl at 2.24–2.59 Å; Ag has 5 Cl at 2.52–2.88 Å.

The lowest states of the two searches for Nb4AgCl21, in the potential:
group  atoms  Å³/atom  meV/atom
P1        26    25.95       0.0
P1        26    26.16       0.3
P1        26    26.21       0.6
P1        52    25.46       3.1
P-1       52    26.39       4.0
P-1       52    26.27       4.0
P-1       52    26.77       4.1
P1        26    26.63       4.2
P-1       52    26.40       4.2
P1        26    25.76       4.2
P1        52    26.47       4.2
P1        52    26.42       4.4

The lowest of them:
P1; a 6.138, b 6.515, c 17.031, α 94.2, β 95.9, γ 92.4
Nb 0.105 0.974 0.851
Nb 0.525 0.292 0.601
Nb 0.461 0.549 0.397
Nb 0.884 0.004 0.134
Ag 0.984 0.496 0.989
Cl 0.422 0.169 0.894
Cl 0.203 0.875 0.731
Cl 0.397 0.401 0.715
Cl 0.202 0.117 0.550
Cl 0.591 0.436 0.283
Cl 0.292 0.833 0.361
Cl 0.785 0.932 0.253
Cl 0.577 0.173 0.095
Cl 0.997 0.109 0.993
Cl 0.777 0.780 0.840
Cl 0.924 0.262 0.816
Cl 0.693 0.006 0.633
Cl 0.355 0.602 0.537
Cl 0.840 0.500 0.625
Cl 0.633 0.242 0.461
Cl 0.782 0.728 0.447
Cl 0.145 0.342 0.375
Cl 0.082 0.305 0.174
Cl 0.198 0.817 0.139
Cl 0.708 0.705 0.058
Cl 0.263 0.702 0.921
Nb has 5 or 6 Cl at 2.24–2.68 Å; Ag has 3 Cl at 2.53–2.56 Å.
